# The filling of voids for S1: BaTi4Ge8

Its self-consistent runs, the preliminary ones and those for corrections included. Energies and band edges depend on the cutoff and k-points, and different programs and functionals share no zero
| Program | Functional | Cutoff (eV) | Cell | Å³/atom | k-points | Energy (eV) | Pressure (GPa) | Largest force (eV/Å) |
| --- | --- | --- | --- | --- | --- | --- | --- | --- |
| VASP | r2scan+rvv10 (spin) | 500 | Ba2Ti8Ge16 | 18.459 | 6 | −401.84102 |  | 0.0575 |
| VASP | r2scan+rvv10 | 600 | Ba2Ti8Ge16 | 18.473 | 12 | −401.97326 | −0.014 | 0.0077 |
| VASP | r2scan+rvv10 (spin) | 500 | Ba2Ti8Ge18 | 19.604 | 6 | −427.08610 |  | 0.2458 |
| VASP | r2scan+rvv10 | 600 | Ba2Ti8Ge18 | 19.474 | 12 | −427.11810 | −0.098 | 0.0117 |
| VASP | r2scan+rvv10 (spin) | 500 | Ba2Ti8Ge17 | 18.594 | 6 | −414.03821 |  | 0.2498 |
| VASP | r2scan+rvv10 | 600 | Ba2Ti8Ge17 | 18.566 | 12 | −414.19379 | 0.020 | 0.0058 |
| VASP | r2scan+rvv10 (spin) | 500 | Ba2Ti8Ge18 | 19.474 | 6 | −427.11938 |  | 0.1112 |
| VASP | r2scan+rvv10 | 600 | Ba2Ti8Ge18 | 19.482 | 24 | −427.12107 | 0.007 | 0.0139 |
| VASP | r2scan+rvv10 | 600 | Ba2Ti8Ge18 | 19.482 | 32 | −427.13409 | 0.068 | 0.0457 |
| VASP | r2scan+rvv10 (spin) | 500 | Ba8Ge16 | 30.294 | 5 | −449.36043 |  | 0.1368 |
| VASP | r2scan+rvv10 | 600 | Ba8Ge16 | 29.812 | 5 | −449.42955 | 0.032 | 0.0044 |
| VASP | r2scan+rvv10 | 600 | Ba8Ge16 | 29.812 | 12 | −449.42167 | 0.514 | 0.0138 |
| VASP | r2scan+rvv10 (spin) | 500 | Ti20Ge16 | 16.005 | 5 | −540.51011 |  | 0.2314 |
| VASP | r2scan+rvv10 | 600 | Ti20Ge16 | 15.833 | 8 | −540.92170 | 0.102 | 0.0179 |
| VASP | r2scan+rvv10 (spin) | 500 | Ti20Ge16 | 15.833 | 16 | −540.55663 |  | 0.0366 |
| VASP | r2scan+rvv10 | 500 | Ti20Ge16 | 15.833 | 16 | −540.55664 |  | 0.0364 |
| VASP | r2scan+rvv10 | 600 | Ti20Ge16 | 15.833 | 24 | −540.88268 | 0.053 | 0.0413 |
| VASP | r2scan+rvv10 | 600 | Ba2Ti8Ge18 | 19.482 | 32 | −427.13409 | 0.040 | 0.0448 |
